# A search for the whole electrode reaction for S15: Ca2GaBr3O10

Its self-consistent runs, the preliminary ones and those for corrections included. Energies and band edges depend on the cutoff and k-points, and different programs and functionals share no zero
| Program | Functional | Cutoff (eV) | Cell | Å³/atom | k-points | Energy (eV) | Pressure (GPa) | Largest force (eV/Å) |
| --- | --- | --- | --- | --- | --- | --- | --- | --- |
| VASP | r2scan+rvv10 (spin) | 500 | O8 | 12.975 | 12 | −45.84282 |  | 0.6843 |
| VASP | r2scan+rvv10 (spin) | 600 | O8 | 16.454 | 12 | −46.56325 | 0.070 | 0.0352 |
| VASP | r2scan+rvv10 (spin) | 600 | O8 | 16.393 | 9 | −46.56359 | 0.007 | 0.0042 |
| VASP | r2scan+rvv10 | 500 | O8 | 16.393 | 9 | −40.87265 |  | 0.2181 |
| VASP | r2scan+rvv10 (spin) | 500 | O8 | 16.393 | 9 | −46.54343 |  | 0.1065 |
| VASP | r2scan+rvv10 (spin) | 500 | O8 | 16.393 | 9 | −46.54144 |  | 0.0978 |
| VASP | r2scan+rvv10 (spin) | 500 | O16 | 16.393 | 9 | −93.06973 |  | 0.0946 |
| VASP | r2scan+rvv10 (spin) | 500 | O16 | 16.393 | 10 | −93.08538 |  | 0.0902 |
| VASP | r2scan+rvv10 (spin) | 600 | O8 | 16.393 | 26 | −46.56325 | −0.108 | 0.0045 |
| VASP | r2scan+rvv10 (spin) | 500 | O8 | 12.975 | 24 | −45.84319 |  | 0.6848 |
| VASP | r2scan+rvv10 (spin) | 500 | O8 | 12.975 | 24 | −46.15198 |  | 0.6853 |
| VASP | r2scan+rvv10 (spin) | 500 | O16 | 12.975 | 22 | −92.15458 |  | 0.7489 |
| VASP | r2scan+rvv10 (spin) | 500 | Br2Ca1O1 | 24.312 | 18 | −50.49005 |  | 0.1388 |
| VASP | r2scan+rvv10 | 600 | Br2Ca1O1 | 23.500 | 14 | −50.50792 | −0.035 | 0.0073 |
| VASP | r2scan+rvv10 | 600 | Br2Ca1O1 | 23.500 | 59 | −50.51127 | −0.054 | 0.0078 |
| VASP | r2scan+rvv10 (spin) | 500 | Br2Ca2Ga2O4 | 17.071 | 12 | −119.01819 |  | 0.1090 |
| VASP | r2scan+rvv10 | 600 | Br2Ca2Ga2O4 | 16.791 | 11 | −119.05224 | 0.014 | 0.0177 |
| VASP | r2scan+rvv10 | 600 | Br2Ca2Ga2O4 | 16.791 | 39 | −119.05462 | −0.018 | 0.0177 |
| VASP | r2scan+rvv10 (spin) | 500 | Ca1Br2 | 35.056 | 20 | −44.69833 |  | 0.0141 |
| VASP | r2scan+rvv10 | 600 | Ca1Br2 | 32.363 | 12 | −44.72710 | −0.009 | 0.0013 |
| VASP | r2scan+rvv10 | 600 | Ca1Br2 | 32.318 | 12 | −44.72714 | −0.000 | 0.0004 |
| VASP | r2scan+rvv10 | 600 | Ca1Br2 | 32.318 | 60 | −44.73030 | −0.004 | 0.0032 |
| VASP | r2scan+rvv10 (spin) | 500 | Ca2Br4 | 33.044 | 10 | −89.39726 |  | 0.0088 |
| VASP | r2scan+rvv10 | 600 | Ca2Br4 | 32.119 | 9 | −89.41488 | 0.013 | 0.0070 |
| VASP | r2scan+rvv10 | 600 | Ca2Br4 | 32.119 | 30 | −89.42229 | 0.006 | 0.0086 |
| VASP | r2scan+rvv10 (spin) | 500 | Li1Br1 | 20.878 | 10 | −20.60768 |  | 0.0000 |
| VASP | r2scan+rvv10 | 600 | Li1Br1 | 20.242 | 8 | −20.60864 | 0.021 | 0.0000 |
| VASP | r2scan+rvv10 | 600 | Li1Br1 | 20.242 | 29 | −20.61835 | −0.082 | 0.0000 |
| VASP | r2scan+rvv10 (spin) | 500 | Ca1O1 | 13.799 | 16 | −24.02246 |  | 0.0000 |
| VASP | r2scan+rvv10 | 600 | Ca1O1 | 13.624 | 10 | −24.03012 | 0.025 | 0.0000 |
| VASP | r2scan+rvv10 | 600 | Ca1O1 | 13.624 | 35 | −24.03063 | 0.027 | 0.0000 |
| VASP | r2scan+rvv10 (spin) | 500 | Li4Ga2 | 15.294 | 16 | −40.03833 |  | 0.0883 |
| VASP | r2scan+rvv10 | 600 | Li4Ga2 | 15.144 | 24 | −40.16641 | 0.007 | 0.0236 |
| VASP | r2scan+rvv10 | 600 | Li4Ga2 | 15.144 | 92 | −40.10972 | 0.036 | 0.0503 |
| VASP | r2scan+rvv10 (spin) | 500 | Li2O1 | 7.961 | 16 | −19.90133 |  | 0.0000 |
| VASP | r2scan+rvv10 | 600 | Li2O1 | 7.968 | 10 | −19.90801 | 0.002 | 0.0000 |
| VASP | r2scan+rvv10 | 600 | Li2O1 | 7.968 | 35 | −19.90823 | 0.003 | 0.0000 |
